# The study of a defect in HSE06 for F1-1: Ba12Mg7Be2As6Cl24

Its self-consistent runs, the preliminary ones and those for corrections included. Energies and band edges depend on the cutoff and k-points, and different programs and functionals share no zero. A gap that is reported also takes in k-points off these meshes
| Program | Functional | Cutoff (eV) | Cell | Å³/atom | k-points | Energy (eV) | Band edges on its mesh (eV) | Pressure (GPa) | Largest force (eV/Å) |
| --- | --- | --- | --- | --- | --- | --- | --- | --- | --- |
| Our DFT code | r2scan+rvv10 | 500 | Ba12Mg7Be2As6Cl24 | 28.406 | 6 | −140497.12375 | 5.6374 7.7148 | 0.040 | 0.0304 |
| Our DFT code | r2scan+rvv10 | 500 | Ba12Mg7Be2As6Cl24 | 28.422 | 6 | −140497.12495 | 5.6303 7.7082 | 0.000 | 0.0018 |
| Our DFT code | r2scan+rvv10 | 500 | Ba12Mg7Be2As6Cl24 | 28.422 | 18 | −140497.12853 | 5.6301 7.7079 | 0.001 | 0.0043 |
| Our DFT code | r2scan (the frozen core as stored) | 500 | Ba12Mg7Be2As6Cl24 | 28.422 | 6 | −140549.49560 | 5.6553 7.7602 | 0.677 | 0.0513 |
| Our DFT code | r2scan (the frozen core as stored) | 500 | Ba12Mg7Be2As6Cl24 | 28.422 | 18 | −140549.49907 | 5.6551 7.7599 | 0.677 | 0.0514 |
| Our DFT code | r2scan (the frozen core as stored) | 500 | Ba12Mg7Be2As6Cl24 | 28.422 | 18 | −140549.49907 | 5.6551 7.7599 |  |  |
| Our DFT code | hse06 (the frozen core as stored) | 500 | Ba12Mg7Be2As6Cl24 | 28.422 | 3 | −140276.94843 | 5.3815 7.8144 |  |  |
| Our DFT code | r2scan (the frozen core as stored) | 500 | Ba12Mg7Be2As6Cl24 | 28.422 | 10 | −140549.49892 | 5.6551 7.7601 | 0.677 | 0.0515 |
| VASP | r2scan | 330 | Ba12Mg7Be2As6Cl24 | 28.422 | 10 | −699.06289 |  | 1.004 | 0.0722 |
| VASP | r2scan+rvv10 | 330 | Ba12Mg7Be2As6Cl24 | 28.422 | 10 | −689.76642 |  | 0.405 | 0.0583 |
| Our DFT code | r2scan | 500 | Ba12Mg7Be2As6Cl24 | 28.422 | 6 | −140549.51369 | 5.6576 7.7629 | 0.688 | 0.0474 |
| Our DFT code | r2scan | 500 | Ba12Mg7Be2As6Cl24 | 28.422 | 18 | −140549.51715 | 5.6574 7.7627 | 0.688 | 0.0476 |
| Our DFT code | r2scan | 500 | Ba12Mg7Be2As6Cl24 | 28.422 | 6 | −140549.51369 | 5.6576 7.7629 |  |  |
| Our DFT code | r2scan | 500 | Ba12Mg7Be2As6Cl24 | 28.422 | 7 | −140549.51706 | 5.6574 7.8111 |  |  |

Its other runs
| Program | Run | Functional | Cutoff or basis | Atoms | k-mesh | Charge | Energy (eV) | Levels round the gap (eV) |
| --- | --- | --- | --- | --- | --- | --- | --- | --- |
| VASP | supercell | pbesol | 300 eV | 102 | one point |  | −440.91931 | 1.971 2.205 4.208 4.254 |
| VASP | supercell | pbesol | 300 eV | 102 | one point | -1 | −435.50562 | 1.918 2.162 4.114 4.175 |
| VASP | supercell | pbesol | 300 eV | 102 | one point | -1 | −435.21070 | 1.828 2.063 4.091 4.140 |
| VASP | supercell | pbesol | 300 eV | 102 | one point | -1 | −435.64045 | 1.954 2.184 4.211 4.309 |
| VASP | supercell | pbesol | 300 eV | 102 | one point | +1 | −440.15885 | 1.768 2.047 2.394 4.078 |
| VASP | supercell | pbesol | 300 eV | 102 | one point | +1 | −440.15730 | 1.758 2.036 2.385 4.070 |
| VASP | supercell | pbesol | 300 eV | 102 | one point | +1 | −440.15860 | 1.758 2.036 2.381 4.074 |
| VASP | supercell | pbesol | 300 eV | 102 | one point |  | −437.84153 | 1.827 2.095 4.117 4.206; 1.728 1.913 2.219 4.124 |
| VASP | supercell | pbesol | 300 eV | 102 | one point |  | −437.83902 | 1.830 2.092 4.124 4.213; 1.733 1.915 2.215 4.130 |
| VASP | supercell | r2scan+rvv10 | 330 eV | 102 | one point |  | −1379.63274 | 1.815 2.086 4.442 4.510 |
| VASP | supercell | r2scan+rvv10 | 330 eV | 102 | one point | -1 | −1354.80175 | 1.841 2.108 4.500 4.615 |
| VASP | supercell distorted for a carrier | pbesol | 300 eV | 102 | one point | -1 | −435.24419 | 2.365 2.705 4.420 4.531 |
| VASP | supercell distorted for a carrier | pbesol | 300 eV | 102 | one point | -1 | −435.36870 | 2.177 2.450 4.361 4.457 |
| VASP | supercell distorted for a carrier | pbesol | 300 eV | 102 | one point | -1 | −435.40816 | 2.189 2.468 4.355 4.460 |
| VASP | supercell distorted for a carrier | pbesol | 300 eV | 102 | one point | -1 | −435.28968 | 2.264 2.549 4.425 4.516 |
| VASP | supercell distorted for a carrier | pbesol | 300 eV | 102 | one point | -1 | −435.31575 | 2.214 2.515 4.329 4.423 |
| VASP | supercell | hse06 | 330 eV | 102 | one point | -1 | −476.79402 | 1.567 1.849 4.612 4.730 |
| VASP | supercell | hse06 | 330 eV | 102 | one point |  | −481.87996 | 1.541 1.827 4.554 4.618 |
| VASP | supercell | hse06 | 330 eV | 102 | one point |  | −478.77469 | 1.376 1.685 4.479 4.575; 1.315 1.617 2.141 4.483 |
